# A search for the whole electrode reaction for S8: Fe2CN2O

Its self-consistent runs, the preliminary ones and those for corrections included. Energies and band edges depend on the cutoff and k-points, and different programs and functionals share no zero
| Program | Functional | Cutoff (eV) | Cell | Å³/atom | k-points | Energy (eV) | Pressure (GPa) | Largest force (eV/Å) |
| --- | --- | --- | --- | --- | --- | --- | --- | --- |
| VASP | r2scan+rvv10 (spin) | 500 | N4 | 22.291 | 15 | −36.05273 |  | 0.8849 |
| VASP | r2scan+rvv10 | 600 | N4 | 20.298 | 9 | −36.10098 | 0.019 | 0.0264 |
| VASP | r2scan+rvv10 | 600 | N4 | 20.020 | 9 | −36.10134 | 0.048 | 0.0305 |
| VASP | r2scan+rvv10 | 600 | N4 | 20.020 | 39 | −36.10165 | −0.016 | 0.0299 |
| VASP | r2scan+rvv10 (spin) | 500 | Fe1N1 | 9.249 | 16 | −24.28731 |  | 0.0000 |
| VASP | r2scan+rvv10 (spin) | 600 | Fe1N1 | 9.149 | 47 | −24.37479 | 0.122 | 0.0000 |
| VASP | r2scan+rvv10 (spin) | 600 | Fe1N1 | 9.149 | 47 | −24.37478 | 0.127 | 0.0000 |
| VASP | r2scan+rvv10 (spin) | 500 | Fe1N1 | 9.149 | 84 | −24.30149 |  | 0.0000 |
| VASP | r2scan+rvv10 | 500 | Fe1N1 | 9.149 | 84 | −24.30149 |  | 0.0000 |
| VASP | r2scan+rvv10 (spin) | 500 | Fe2N2 | 9.149 | 144 | −48.42836 |  | 0.0000 |
| VASP | r2scan+rvv10 | 500 | Fe1N1 | 9.149 | 104 | −24.29823 |  | 0.0000 |
| VASP | r2scan+rvv10 (spin) | 500 | Fe2N2 | 9.149 | 144 | −48.59631 |  | 0.0002 |
| VASP | r2scan+rvv10 (spin) | 500 | Fe4N4 | 9.149 | 89 | −97.19384 |  | 0.0000 |
| VASP | r2scan+rvv10 | 500 | Fe1N1 | 9.149 | 119 | −24.29937 |  | 0.0000 |
| VASP | r2scan+rvv10 (spin) | 500 | Fe4N4 | 9.149 | 98 | −97.19507 |  | 0.0007 |
| VASP | r2scan+rvv10 (spin) | 500 | Fe4N4 | 9.149 | 111 | −97.19343 |  | 0.0062 |
| VASP | r2scan+rvv10 | 500 | Fe1N1 | 9.149 | 145 | −24.29866 |  | 0.0000 |
| VASP | r2scan+rvv10 (spin) | 500 | Fe1N1 | 10.441 | 72 | −23.88337 |  | 0.0000 |
| VASP | r2scan+rvv10 (spin) | 500 | Fe2N2 | 10.441 | 100 | −49.00031 |  | 0.0000 |
| VASP | r2scan+rvv10 (spin) | 600 | Fe2N2 | 10.825 | 30 | −49.18834 | −0.010 | 0.0000 |
| VASP | r2scan+rvv10 (spin) | 600 | Fe2N2 | 10.807 | 30 | −49.18868 | 0.009 | 0.0000 |
| VASP | r2scan+rvv10 (spin) | 600 | Fe2N2 | 10.807 | 245 | −49.18965 | 0.109 | 0.0000 |
| VASP | r2scan+rvv10 | 600 | Fe1N1 | 9.149 | 195 | −24.37834 | 0.110 | 0.0000 |
| VASP | r2scan+rvv10 (spin) | 500 | Fe1N1 | 10.808 | 72 | −23.89356 |  | 0.0000 |
| VASP | r2scan+rvv10 (spin) | 500 | Fe2N2 | 10.808 | 100 | −49.03293 |  | 0.0000 |
| VASP | r2scan+rvv10 (spin) | 500 | Fe2N2 | 10.808 | 98 | −48.71783 |  | 1.1766 |
| VASP | r2scan+rvv10 (spin) | 600 | Fe2N2 | 10.903 | 28 | −49.03655 | −0.090 | 0.0397 |
| VASP | r2scan+rvv10 (spin) | 600 | Fe2N2 | 10.903 | 58 | −49.03649 | −0.085 | 0.0393 |
| VASP | r2scan+rvv10 (spin) | 500 | Fe6O8 | 10.751 | 4 | −159.30043 |  | 0.0158 |
| VASP | r2scan+rvv10 (spin) | 600 | Fe6O8 | 10.684 | 8 | −159.68650 | 0.069 | 0.0109 |
| VASP | r2scan+rvv10 | 500 | Fe6O8 | 10.684 | 10 | −150.12414 |  | 0.5144 |
| VASP | r2scan+rvv10 (spin) | 500 | Fe6O8 | 10.684 | 10 | −159.29487 |  | 0.0166 |
| VASP | r2scan+rvv10 (spin) | 500 | Fe6O8 | 10.684 | 18 | −159.90878 |  | 0.4779 |
| VASP | r2scan+rvv10 (spin) | 500 | Fe6O8 | 10.684 | 10 | −160.63191 |  | 0.5366 |
| VASP | r2scan+rvv10 (spin) | 600 | Fe6O8 | 10.342 | 8 | −161.18674 | −0.220 | 0.0021 |
| VASP | r2scan+rvv10 (spin) | 600 | Fe6O8 | 10.342 | 20 | −161.19272 | −0.548 | 0.0293 |
| VASP | r2scan+rvv10 (spin) | 500 | Li2O1 | 7.961 | 16 | −19.90133 |  | 0.0000 |
| VASP | r2scan+rvv10 | 600 | Li2O1 | 7.968 | 10 | −19.90801 | 0.002 | 0.0000 |
| VASP | r2scan+rvv10 | 600 | Li2O1 | 7.968 | 35 | −19.90823 | 0.003 | 0.0000 |
| VASP | r2scan+rvv10 (spin) | 500 | Li2C1N2 | 11.834 | 12 | −39.82736 |  | 0.2842 |
| VASP | r2scan+rvv10 | 600 | Li2C1N2 | 11.542 | 12 | −39.85808 | 0.038 | 0.0212 |
| VASP | r2scan+rvv10 | 600 | Li2C1N2 | 11.542 | 48 | −39.85804 | −0.118 | 0.0208 |
| VASP | r2scan+rvv10 (spin) | 500 | Fe1 | 11.713 | 29 | −15.17447 |  | 0.0000 |
| VASP | r2scan+rvv10 (spin) | 600 | Fe1 | 11.672 | 72 | −15.23763 | 0.053 | 0.0000 |
| VASP | r2scan+rvv10 | 500 | Fe1 | 11.672 | 120 | −13.95783 |  | 0.0000 |
| VASP | r2scan+rvv10 (spin) | 500 | Fe1 | 11.672 | 120 | −15.17976 |  | 0.0000 |
| VASP | r2scan+rvv10 (spin) | 500 | Fe2 | 11.672 | 85 | −28.87365 |  | 0.0000 |
| VASP | r2scan+rvv10 (spin) | 500 | Fe1 | 11.672 | 145 | −15.17790 |  | 0.0000 |
| VASP | r2scan+rvv10 (spin) | 500 | Fe2 | 11.672 | 333 | −29.64446 |  | 0.0000 |
| VASP | r2scan+rvv10 (spin) | 500 | Fe4 | 11.672 | 45 | −59.38090 |  | 0.0000 |
| VASP | r2scan+rvv10 (spin) | 500 | Fe4 | 11.672 | 115 | −59.67445 |  | 0.4763 |
| VASP | r2scan+rvv10 (spin) | 500 | Fe4 | 11.672 | 187 | −60.10320 |  | 0.4591 |
| VASP | r2scan+rvv10 (spin) | 600 | Fe1 | 11.672 | 286 | −15.24284 | −1.454 | 0.0000 |
